# A search for the first reaction for S1: Mg5Sb4S2O9

Its self-consistent runs, the preliminary ones and those for corrections included. Energies and band edges depend on the cutoff and k-points, and different programs and functionals share no zero
| Program | Functional | Cutoff (eV) | Cell | Å³/atom | k-points | Energy (eV) | Pressure (GPa) | Largest force (eV/Å) |
| --- | --- | --- | --- | --- | --- | --- | --- | --- |
| VASP | r2scan+rvv10 (spin) | 500 | Mg1O1 | 9.263 | 16 | −15.89598 |  | 0.0000 |
| VASP | r2scan+rvv10 | 600 | Mg1O1 | 9.173 | 16 | −15.89379 | 0.041 | 0.0000 |
| VASP | r2scan+rvv10 | 600 | Mg1O1 | 9.173 | 47 | −15.89402 | 0.042 | 0.0000 |
| VASP | r2scan+rvv10 (spin) | 500 | Sb8S12 | 25.811 | 8 | −302.90917 |  | 0.1090 |
| VASP | r2scan+rvv10 | 600 | Sb8S12 | 24.870 | 4 | −302.88710 | −0.017 | 0.0060 |
| VASP | r2scan+rvv10 | 600 | Sb8S12 | 24.870 | 15 | −302.95019 | 0.027 | 0.0529 |
| VASP | r2scan+rvv10 (spin) | 500 | Mg4Sb8O16 | 15.413 | 6 | −365.61494 |  | 0.0663 |
| VASP | r2scan+rvv10 | 600 | Mg4Sb8O16 | 15.085 | 5 | −365.66373 | −0.012 | 0.0119 |
| VASP | r2scan+rvv10 | 600 | Mg4Sb8O16 | 15.085 | 12 | −365.66683 | −0.024 | 0.0087 |
| VASP | r2scan+rvv10 | 600 | O1H2 | 650.000 | 1 | −15.06425 | −0.002 | 0.0013 |
| VASP | r2scan+rvv10 | 600 | O1H2 | 650.000 | 1 | −15.06427 | −0.002 | 0.0012 |
| VASP | r2scan+rvv10 (spin) | 500 | H24O12 | 7.553 | 6 | −189.25167 |  | 0.1471 |
| VASP | r2scan+rvv10 | 600 | H24O12 | 7.623 | 6 | −189.36404 | 0.038 | 0.0119 |
| VASP | r2scan+rvv10 | 600 | H24O12 | 7.623 | 16 | −189.36406 | −0.232 | 0.0119 |
| VASP | r2scan+rvv10 (spin) | 500 | H24O12 | 7.799 | 6 | −189.14530 |  | 0.1302 |
| VASP | r2scan+rvv10 | 600 | H24O12 | 7.701 | 6 | −189.29031 | 0.011 | 0.0062 |
| VASP | r2scan+rvv10 | 600 | H24O12 | 7.701 | 18 | −189.29003 | −0.193 | 0.0065 |
| VASP | r2scan+rvv10 (spin) | 500 | H8O4 | 6.227 | 12 | −63.04217 |  | 0.1829 |
| VASP | r2scan+rvv10 | 600 | H8O4 | 6.065 | 12 | −63.09342 | 0.128 | 0.0228 |
| VASP | r2scan+rvv10 | 600 | H8O4 | 6.065 | 40 | −63.09322 | −0.156 | 0.0229 |
| VASP | r2scan+rvv10 (spin) | 500 | Mg1H2O2 | 7.979 | 24 | −31.93443 |  | 0.1479 |
| VASP | r2scan+rvv10 | 600 | Mg1H2O2 | 7.792 | 17 | −31.94850 | 0.012 | 0.0091 |
| VASP | r2scan+rvv10 | 600 | Mg1H2O2 | 7.792 | 80 | −31.94888 | −0.108 | 0.0090 |
